# A search for the first reaction for S8: Fe2CN2O

Its self-consistent runs, the preliminary ones and those for corrections included. Energies and band edges depend on the cutoff and k-points, and different programs and functionals share no zero
| Program | Functional | Cutoff (eV) | Cell | Å³/atom | k-points | Energy (eV) | Pressure (GPa) | Largest force (eV/Å) |
| --- | --- | --- | --- | --- | --- | --- | --- | --- |
| VASP | r2scan+rvv10 (spin) | 500 | N4 | 22.291 | 15 | −36.05273 |  | 0.8849 |
| VASP | r2scan+rvv10 | 600 | N4 | 20.298 | 9 | −36.10098 | 0.019 | 0.0264 |
| VASP | r2scan+rvv10 | 600 | N4 | 20.020 | 9 | −36.10134 | 0.048 | 0.0305 |
| VASP | r2scan+rvv10 | 600 | N4 | 20.020 | 39 | −36.10165 | −0.016 | 0.0299 |
| VASP | r2scan+rvv10 (spin) | 500 | Fe1N1 | 9.249 | 16 | −24.28731 |  | 0.0000 |
| VASP | r2scan+rvv10 (spin) | 600 | Fe1N1 | 9.149 | 47 | −24.37479 | 0.122 | 0.0000 |
| VASP | r2scan+rvv10 (spin) | 600 | Fe1N1 | 9.149 | 47 | −24.37478 | 0.127 | 0.0000 |
| VASP | r2scan+rvv10 (spin) | 500 | Fe1N1 | 9.149 | 84 | −24.30149 |  | 0.0000 |
| VASP | r2scan+rvv10 | 500 | Fe1N1 | 9.149 | 84 | −24.30149 |  | 0.0000 |
| VASP | r2scan+rvv10 (spin) | 500 | Fe2N2 | 9.149 | 144 | −48.42836 |  | 0.0000 |
| VASP | r2scan+rvv10 | 500 | Fe1N1 | 9.149 | 104 | −24.29823 |  | 0.0000 |
| VASP | r2scan+rvv10 (spin) | 500 | Fe2N2 | 9.149 | 144 | −48.59631 |  | 0.0002 |
| VASP | r2scan+rvv10 (spin) | 500 | Fe4N4 | 9.149 | 89 | −97.19384 |  | 0.0000 |
| VASP | r2scan+rvv10 | 500 | Fe1N1 | 9.149 | 119 | −24.29937 |  | 0.0000 |
| VASP | r2scan+rvv10 (spin) | 500 | Fe4N4 | 9.149 | 98 | −97.19507 |  | 0.0007 |
| VASP | r2scan+rvv10 (spin) | 500 | Fe4N4 | 9.149 | 111 | −97.19343 |  | 0.0062 |
| VASP | r2scan+rvv10 | 500 | Fe1N1 | 9.149 | 145 | −24.29866 |  | 0.0000 |
| VASP | r2scan+rvv10 (spin) | 500 | Fe1N1 | 10.441 | 72 | −23.88337 |  | 0.0000 |
| VASP | r2scan+rvv10 (spin) | 500 | Fe2N2 | 10.441 | 100 | −49.00031 |  | 0.0000 |
| VASP | r2scan+rvv10 (spin) | 600 | Fe2N2 | 10.825 | 30 | −49.18834 | −0.010 | 0.0000 |
| VASP | r2scan+rvv10 (spin) | 600 | Fe2N2 | 10.807 | 30 | −49.18868 | 0.009 | 0.0000 |
| VASP | r2scan+rvv10 (spin) | 600 | Fe2N2 | 10.807 | 245 | −49.18965 | 0.109 | 0.0000 |
| VASP | r2scan+rvv10 | 600 | Fe1N1 | 9.149 | 195 | −24.37834 | 0.110 | 0.0000 |
| VASP | r2scan+rvv10 (spin) | 500 | Fe1N1 | 10.808 | 72 | −23.89356 |  | 0.0000 |
| VASP | r2scan+rvv10 (spin) | 500 | Fe2N2 | 10.808 | 100 | −49.03293 |  | 0.0000 |
| VASP | r2scan+rvv10 (spin) | 500 | Fe2N2 | 10.808 | 98 | −48.71783 |  | 1.1766 |
| VASP | r2scan+rvv10 (spin) | 600 | Fe2N2 | 10.903 | 28 | −49.03655 | −0.090 | 0.0397 |
| VASP | r2scan+rvv10 (spin) | 600 | Fe2N2 | 10.903 | 58 | −49.03649 | −0.085 | 0.0393 |
| VASP | r2scan+rvv10 (spin) | 500 | Fe6O8 | 10.751 | 4 | −159.30043 |  | 0.0158 |
| VASP | r2scan+rvv10 (spin) | 600 | Fe6O8 | 10.684 | 8 | −159.68650 | 0.069 | 0.0109 |
| VASP | r2scan+rvv10 | 500 | Fe6O8 | 10.684 | 10 | −150.12414 |  | 0.5144 |
| VASP | r2scan+rvv10 (spin) | 500 | Fe6O8 | 10.684 | 10 | −159.29487 |  | 0.0166 |
| VASP | r2scan+rvv10 (spin) | 500 | Fe6O8 | 10.684 | 18 | −159.90878 |  | 0.4779 |
| VASP | r2scan+rvv10 (spin) | 500 | Fe6O8 | 10.684 | 10 | −160.63191 |  | 0.5366 |
| VASP | r2scan+rvv10 (spin) | 600 | Fe6O8 | 10.342 | 8 | −161.18674 | −0.220 | 0.0021 |
| VASP | r2scan+rvv10 (spin) | 600 | Fe6O8 | 10.342 | 20 | −161.19272 | −0.548 | 0.0293 |
| VASP | r2scan+rvv10 | 600 | O1H2 | 650.000 | 1 | −15.06425 | −0.002 | 0.0013 |
| VASP | r2scan+rvv10 | 600 | O1H2 | 650.000 | 1 | −15.06426 | −0.002 | 0.0012 |
| VASP | r2scan+rvv10 (spin) | 500 | H24O12 | 7.553 | 6 | −189.25167 |  | 0.1471 |
| VASP | r2scan+rvv10 | 600 | H24O12 | 7.623 | 6 | −189.36404 | 0.038 | 0.0118 |
| VASP | r2scan+rvv10 | 600 | H24O12 | 7.623 | 16 | −189.36405 | −0.232 | 0.0119 |
| VASP | r2scan+rvv10 (spin) | 500 | H24O12 | 7.799 | 6 | −189.14530 |  | 0.1302 |
| VASP | r2scan+rvv10 | 600 | H24O12 | 7.701 | 6 | −189.29032 | 0.011 | 0.0062 |
| VASP | r2scan+rvv10 | 600 | H24O12 | 7.701 | 18 | −189.29003 | −0.193 | 0.0065 |
| VASP | r2scan+rvv10 (spin) | 500 | H8O4 | 6.227 | 12 | −63.04217 |  | 0.1829 |
| VASP | r2scan+rvv10 | 600 | H8O4 | 6.064 | 12 | −63.09340 | 0.126 | 0.0226 |
| VASP | r2scan+rvv10 | 600 | H8O4 | 6.064 | 40 | −63.09294 | −0.169 | 0.0225 |
| VASP | r2scan+rvv10 (spin) | 500 | N24C12H24 | 8.917 | 6 | −429.16359 |  | 0.1954 |
| VASP | r2scan+rvv10 | 600 | N24C12H24 | 8.282 | 6 | −429.61122 | 0.008 | 0.0206 |
| VASP | r2scan+rvv10 | 600 | N24C12H24 | 8.282 | 18 | −429.61181 | −0.232 | 0.0204 |
| VASP | r2scan+rvv10 (spin) | 500 | Fe4O6 | 10.229 | 13 | −111.10627 |  | 0.0813 |
| VASP | r2scan+rvv10 (spin) | 600 | Fe4O6 | 10.246 | 13 | −111.38241 | 0.034 | 0.0098 |
| VASP | r2scan+rvv10 (spin) | 600 | Fe4O6 | 10.246 | 32 | −111.38109 | 0.055 | 0.0086 |
| VASP | r2scan+rvv10 | 500 | Fe4O6 | 10.246 | 16 | −105.29648 |  | 0.7255 |
| VASP | r2scan+rvv10 (spin) | 500 | Fe4O6 | 10.246 | 16 | −111.11300 |  | 0.0346 |
| VASP | r2scan+rvv10 (spin) | 500 | Fe4O6 | 10.246 | 16 | −112.62834 |  | 0.1561 |
| VASP | r2scan+rvv10 (spin) | 500 | Fe4O6 | 10.246 | 16 | −112.04522 |  | 0.2170 |
| VASP | r2scan+rvv10 (spin) | 500 | Fe4O6 | 10.246 | 16 | −111.85768 |  | 0.4342 |
| VASP | r2scan+rvv10 (spin) | 500 | Fe8O12 | 10.246 | 20 | −223.94568 |  | 0.2150 |
| VASP | r2scan+rvv10 (spin) | 500 | Fe8O12 | 10.246 | 20 | −224.32247 |  | 0.3780 |
| VASP | r2scan+rvv10 (spin) | 600 | Fe4O6 | 9.866 | 6 | −113.00784 | 0.116 | 0.0030 |
| VASP | r2scan+rvv10 (spin) | 500 | Fe6O8 | 10.750 | 4 | −159.30087 |  | 0.0316 |
| VASP | r2scan+rvv10 (spin) | 600 | Fe6O8 | 10.683 | 8 | −159.68686 | −0.017 | 0.0126 |
| VASP | r2scan+rvv10 | 500 | Fe6O8 | 10.683 | 10 | −150.12864 |  | 0.5135 |
| VASP | r2scan+rvv10 (spin) | 500 | Fe6O8 | 10.683 | 10 | −159.29549 |  | 0.0145 |
| VASP | r2scan+rvv10 (spin) | 500 | Fe6O8 | 10.683 | 18 | −159.90998 |  | 0.4772 |
| VASP | r2scan+rvv10 (spin) | 500 | Fe6O8 | 10.683 | 10 | −160.63379 |  | 0.5348 |
| VASP | r2scan+rvv10 (spin) | 600 | Fe6O8 | 10.318 | 8 | −161.19085 | −0.052 | 0.0048 |
| VASP | r2scan+rvv10 (spin) | 600 | Fe6O8 | 10.318 | 20 | −161.19172 | −0.028 | 0.0318 |
